# A switching path for S40: Na2Li2TiSiF12

Its self-consistent runs, the preliminary ones and those for corrections included. Energies and band edges depend on the cutoff and k-points, and different programs and functionals share no zero
| Program | Functional | Cutoff (eV) | Cell | Å³/atom | k-points | Energy (eV) | Pressure (GPa) | Largest force (eV/Å) |
| --- | --- | --- | --- | --- | --- | --- | --- | --- |
| VASP | r2scan+rvv10 | 600 | Na4Li4Ti2Si2F24 | 11.070 | 7 | −265.48090 | 0.009 | 0.0077 |
| VASP | r2scan+rvv10 | 600 | Na4Li4Ti2Si2F24 | 11.070 | 20 | −265.48181 | −0.021 | 0.0094 |
| VASP | r2scan+rvv10 | 600 | Na4Li4Ti2Si2F24 | 11.881 | 7 | −264.68279 | 0.030 | 0.0166 |
| VASP | r2scan+rvv10 | 600 | Na4Li4Ti2Si2F24 | 11.873 | 7 | −264.67072 | −0.001 | 0.0028 |
| VASP | r2scan+rvv10 | 600 | Na4Li4Ti2Si2F24 | 11.873 | 20 | −264.67015 | 0.032 | 0.0032 |
| VASP | r2scan+rvv10 | 600 | Na4Li4Ti2Si2F24 | 11.070 | 15 | −265.48154 | −0.022 | 0.0095 |
| VASP | r2scan+rvv10 | 600 | Na4Li4Ti2Si2F24 | 11.070 | 22 | −265.47942 | −0.033 | 0.0127 |
| VASP | r2scan+rvv10 | 600 | Na4Li4Ti2Si2F24 | 11.070 | 22 | −265.47995 | −0.034 | 0.0470 |
| VASP | r2scan+rvv10 | 600 | Na4Li4Ti2Si2F24 | 11.070 | 22 | −265.48433 | −0.034 | 0.1426 |
| VASP | r2scan+rvv10 | 600 | Na4Li4Ti2Si2F24 | 11.068 | 22 | −265.52504 | −0.033 | 0.4247 |
| VASP | r2scan+rvv10 | 600 | Na4Li4Ti2Si2F24 | 11.053 | 22 | −265.87640 | −0.026 | 1.1724 |
| VASP | r2scan+rvv10 | 600 | Na4Li4Ti2Si2F24 | 11.002 | 22 | −266.87138 | −0.033 | 1.7490 |
| VASP | r2scan+rvv10 | 600 | Na4Li4Ti2Si2F24 | 10.915 | 22 | −267.98386 | −0.073 | 1.4145 |
| VASP | r2scan+rvv10 | 600 | Na4Li4Ti2Si2F24 | 10.788 | 22 | −268.55422 | −0.012 | 0.0305 |
| VASP | r2scan+rvv10 | 600 | Na4Li4Ti2Si2F24 | 11.873 | 15 | −264.67025 | 0.030 | 0.0068 |
| VASP | r2scan+rvv10 | 600 | Na4Li4Ti2Si2F24 | 11.873 | 22 | −264.67021 | 0.032 | 0.0101 |
| VASP | r2scan+rvv10 | 600 | Na4Li4Ti2Si2F24 | 11.873 | 22 | −264.67033 | 0.034 | 0.0177 |
| VASP | r2scan+rvv10 | 600 | Na4Li4Ti2Si2F24 | 11.872 | 22 | −264.67215 | 0.035 | 0.0474 |
| VASP | r2scan+rvv10 | 600 | Na4Li4Ti2Si2F24 | 11.866 | 22 | −264.68789 | 0.016 | 0.1380 |
| VASP | r2scan+rvv10 | 600 | Na4Li4Ti2Si2F24 | 11.805 | 22 | −264.85141 | −0.140 | 0.4316 |
| VASP | r2scan+rvv10 | 600 | Na4Li4Ti2Si2F24 | 11.599 | 22 | −265.62733 | −0.675 | 1.1377 |
| VASP | r2scan+rvv10 | 600 | Na4Li4Ti2Si2F24 | 11.259 | 22 | −267.23608 | −1.240 | 1.7408 |
| VASP | r2scan+rvv10 | 600 | Na4Li4Ti2Si2F24 | 10.788 | 22 | −268.55379 | −0.015 | 0.0300 |
